# The filling of voids for F1-1: Si4SnPbO12

Its self-consistent runs, the preliminary ones and those for corrections included. Energies and band edges depend on the cutoff and k-points, and different programs and functionals share no zero
| Program | Functional | Cutoff (eV) | Cell | Å³/atom | k-points | Energy (eV) | Pressure (GPa) | Largest force (eV/Å) |
| --- | --- | --- | --- | --- | --- | --- | --- | --- |
| VASP | r2scan+rvv10 (spin) | 500 | Pb1Sn1Si4O12 | 9.348 | 8 | −228.45880 |  | 0.0358 |
| VASP | r2scan+rvv10 | 600 | Pb1Sn1Si4O12 | 9.348 | 8 | −228.46851 | 0.017 | 0.0011 |
| VASP | r2scan+rvv10 (spin) | 500 | Pb1Sn1Si4O12H2 | 10.164 | 12 | −237.12577 |  | 0.9683 |
| VASP | r2scan+rvv10 | 600 | Pb1Sn1Si4O12H2 | 10.099 | 8 | −237.18671 | −0.032 | 0.0316 |
| VASP | r2scan+rvv10 (spin) | 500 | Pb1Sn1Si4O12H2 | 10.032 | 12 | −236.56688 |  | 0.3248 |
| VASP | r2scan+rvv10 | 600 | Pb1Sn1Si4O12H2 | 10.020 | 8 | −236.59851 | 0.062 | 0.0261 |
| VASP | r2scan+rvv10 (spin) | 500 | Pb1Sn1Si4O12H2 | 10.099 | 12 | −237.16787 |  | 0.0850 |
| VASP | r2scan+rvv10 | 600 | Pb1Sn1Si4O12H2 | 10.072 | 12 | −237.18808 | 0.002 | 0.0033 |
| VASP | r2scan+rvv10 | 600 | Pb1Sn1Si4O12H2 | 10.072 | 44 | −237.18750 | −0.024 | 0.0058 |
| VASP | r2scan+rvv10 (spin) | 500 | H24O12 | 7.553 | 6 | −189.25167 |  | 0.1471 |
| VASP | r2scan+rvv10 | 600 | H24O12 | 7.623 | 6 | −189.36414 | 0.038 | 0.0126 |
| VASP | r2scan+rvv10 | 600 | H24O12 | 7.623 | 16 | −189.36403 | −0.232 | 0.0126 |
| VASP | r2scan+rvv10 (spin) | 500 | Si3O6 | 12.652 | 13 | −88.07432 |  | 0.0494 |
| VASP | r2scan+rvv10 | 600 | Si3O6 | 12.206 | 7 | −88.09408 | −0.076 | 0.0245 |
| VASP | r2scan+rvv10 | 600 | Si3O6 | 12.206 | 27 | −88.09413 | −0.072 | 0.0242 |
| VASP | r2scan+rvv10 (spin) | 500 | Sn2O4 | 12.091 | 15 | −83.33456 |  | 0.0493 |
| VASP | r2scan+rvv10 | 600 | Sn2O4 | 12.034 | 12 | −83.33603 | −0.226 | 0.0032 |
| VASP | r2scan+rvv10 | 600 | Sn2O4 | 12.034 | 42 | −83.34061 | −0.148 | 0.0051 |
| VASP | r2scan+rvv10 (spin) | 500 | Si12Pb12O36 | 15.133 | 4 | −1122.52062 |  | 0.1347 |
| VASP | r2scan+rvv10 | 600 | Si12Pb12O36 | 14.601 | 4 | −1122.73756 | 0.036 | 0.0083 |
| VASP | r2scan+rvv10 | 600 | Si12Pb12O36 | 14.601 | 13 | −1122.73753 | 0.020 | 0.0084 |
| VASP | r2scan+rvv10 | 600 | Pb1Sn1Si4O12H2 | 10.072 | 18 | −237.18732 | −0.012 | 0.0090 |
